# The exfoliation calculation for S5: CsNa5O3

Its self-consistent runs, the preliminary ones and those for corrections included. Energies and band edges depend on the cutoff and k-points, and different programs and functionals share no zero
| Program | Functional | Cutoff (eV) | Cell | Å³/atom | k-points | Energy (eV) | Pressure (GPa) | Largest force (eV/Å) |
| --- | --- | --- | --- | --- | --- | --- | --- | --- |
| VASP | r2scan+rvv10 | 600 | Cs2Na10O6 | 16.481 | 26 | −144.45219 | 0.052 | 0.0181 |
| VASP | r2scan+rvv10 | 600 | Cs2Na10O6 | 24.043 | 13 | −144.27360 | 0.063 | 0.0333 |
| VASP | r2scan+rvv10 | 600 | Cs2Na10O6 | 24.043 | 7 | −144.27400 | 0.059 | 0.0177 |
| VASP | r2scan+rvv10 | 600 | Cs2Na10O6 | 16.481 | 40 | −144.45175 | 0.054 | 0.0174 |
| VASP | r2scan+rvv10 | 600 | Cs2Na10O6 | 16.481 | 26 | −144.45198 | 0.055 | 0.0177 |
| VASP | r2scan+rvv10 | 600 | Cs2Na10O6 | 16.598 | 40 | −144.41122 | 0.089 | 0.0984 |
| VASP | r2scan+rvv10 | 600 | Cs2Na10O6 | 16.591 | 26 | −144.45042 | 0.015 | 0.0439 |
| VASP | r2scan+rvv10 | 600 | Cs2Na10O6 | 16.757 | 40 | −144.42259 | 0.035 | 0.0257 |
| VASP | r2scan+rvv10 | 600 | Cs2Na10O6 | 16.503 | 40 | −144.44145 | 0.059 | 0.0354 |
| VASP | r2scan+rvv10 | 600 | Cs2Na10O6 | 16.576 | 40 | −144.44403 | 0.026 | 0.0185 |
| VASP | r2scan+rvv10 | 600 | Cs2Na10O6 | 16.533 | 40 | −144.43156 | 0.081 | 0.0605 |
| VASP | r2scan+rvv10 | 600 | Cs2Na10O6 | 16.653 | 40 | −144.43608 | 0.025 | 0.0247 |
| VASP | r2scan+rvv10 | 600 | Cs2Na10O6 | 16.613 | 40 | −144.40403 | 0.097 | 0.1151 |
| VASP | r2scan+rvv10 | 600 | Cs2Na10O6 | 16.796 | 40 | −144.41851 | 0.049 | 0.0288 |
| VASP | r2scan+rvv10 | 600 | Cs2Na10O6 | 16.481 | 36 | −144.44696 | 0.044 | 0.0267 |
| VASP | r2scan+rvv10 | 600 | Cs2Na10O6 | 16.525 | 36 | −144.44812 | 0.031 | 0.0186 |
| VASP | r2scan+rvv10 | 600 | Cs2Na10O6 | 16.538 | 40 | −144.44410 | 0.041 | 0.0197 |
| VASP | r2scan+rvv10 | 600 | Cs2Na10O6 | 16.589 | 40 | −144.44445 | 0.022 | 0.0176 |
| VASP | r2scan+rvv10 | 600 | Cs2Na10O6 | 16.862 | 36 | −144.41675 | 0.041 | 0.0418 |
| VASP | r2scan+rvv10 | 600 | Cs2Na10O6 | 16.826 | 36 | −144.41683 | 0.040 | 0.0309 |
